# The study of self-trapping for S4: Zn3Ag2As2O9

Its other runs
| Program | Run | Functional | Cutoff or basis | Atoms | k-mesh | Energy (eV) | Levels round the gap (eV) |
| --- | --- | --- | --- | --- | --- | --- | --- |
| VASP | supercell | pbesol | 300 eV | 128 | one point | −682.42274 | 3.238 3.245 4.393 5.272 |
| VASP | supercell | r2scan+rvv10 | 420 eV | 128 | one point | −1352.26981 | 2.680 2.685 4.455 5.366 |
| VASP | supercell distorted for a carrier | pbesol | 300 eV | 128 | one point | −681.95473 | 3.513 4.158 4.362 5.279 |
| VASP | supercell distorted for a carrier | pbesol | 300 eV | 128 | one point | −682.01878 | 3.252 3.978 4.407 5.255 |
| VASP | supercell distorted for a carrier | pbesol | 300 eV | 128 | one point | −681.89613 | 3.564 4.155 4.355 5.278 |
| VASP | supercell distorted for a carrier | pbesol | 300 eV | 128 | one point | −681.94321 | 3.520 4.157 4.361 5.280 |
| VASP | supercell distorted for a carrier | pbesol | 300 eV | 128 | one point | −681.95569 | 3.506 4.154 4.362 5.278 |
| VASP | supercell distorted for a carrier | pbesol | 300 eV | 128 | one point | −681.97996 | 3.499 4.129 4.361 5.279 |
| VASP | supercell distorted for a carrier | r2scan+rvv10 | 420 eV | 128 | one point | −1351.59159 | 3.198 3.925 4.394 5.374 |
| VASP | supercell distorted for a carrier | r2scan+rvv10 | 420 eV | 128 | one point | −1351.65994 | 2.716 3.722 4.471 5.336 |
| VASP | supercell distorted for a carrier | r2scan+rvv10 | 420 eV | 128 | one point | −1351.58948 | 3.205 3.916 4.394 5.376 |
| VASP | supercell | pbesol | 300 eV | 128 | one point | −682.42240 | 3.240 3.242 4.389 5.274 |
| VASP | supercell | pbesol | 300 eV | 128 | one point | −682.42266 | 3.238 3.244 4.393 5.273 |
| VASP | supercell | pbesol | 300 eV | 128 | one point | −682.42260 | 3.238 3.242 4.391 5.275 |
| VASP | supercell distorted for a carrier | pbesol | 300 eV | 128 | one point | −682.17265 | 3.676 3.700 4.362 5.284 |
| VASP | supercell distorted for a carrier | pbesol | 300 eV | 128 | one point | −682.14992 | 3.667 3.806 4.362 5.282 |
| VASP | supercell distorted for a carrier | pbesol | 300 eV | 128 | one point | −682.03068 | 3.762 3.877 4.353 5.283 |
| VASP | supercell distorted for a carrier | pbesol | 300 eV | 128 | one point | −682.05025 | 3.762 3.918 4.353 5.279 |
| VASP | supercell distorted for a carrier | r2scan+rvv10 | 420 eV | 128 | one point | −1351.84367 | 3.292 3.383 4.396 5.383 |
